# A comparison of methods: Ta5Sb4As5Se8N18 (part 2 of 2)

The nominal charges in Ta5Sb4As5Se8N18 are Ta +5, Sb +5, As +5, Se -2 and N -3.

VASP's OUTCAR for polymorph S32, relaxed in r2SCAN+rVV10
  FREE ENERGIE OF THE ION-ELECTRON SYSTEM (eV)
  ---------------------------------------------------
  free  energy   TOTEN  =      -715.26470171 eV
  energy  without entropy=     -715.26470171  energy(sigma->0) =     -715.26470171
  in kB      -1.58567    -1.23295    -1.38138    -0.03043     0.07584     0.15078
  external pressure =       -1.40 kB  Pullay stress =        0.00 kB
 VOLUME and BASIS-vectors are now :
 -----------------------------------------------------------------------------
  energy-cutoff  :      600.00
  volume of cell :      933.15
      direct lattice vectors                 reciprocal lattice vectors
     3.665191716  0.004818867  0.007756213     0.272888679 -0.039647534  0.000223168
     1.846682129 12.710739814  0.048559320    -0.000066671  0.078749869 -0.017421398
     0.628144853  4.436300173 20.050984750    -0.000105399 -0.000175379  0.049914967
  length of vectors
     3.665203090 12.844278863 20.545493779     0.275753890  0.080653899  0.049915386

VASP's OUTCAR for polymorph S41, relaxed in r2SCAN+D3(BJ)
  FREE ENERGIE OF THE ION-ELECTRON SYSTEM (eV)
  ---------------------------------------------------
  free  energy   TOTEN  =      -730.13446045 eV
  energy  without entropy=     -730.13374297  energy(sigma->0) =     -730.13410171
 Edisp (eV)   -4.40673
  in kB      -1.94111    -2.01745    -2.08903     0.02966    -0.03870     0.02934
  external pressure =       -2.02 kB  Pullay stress =        0.00 kB
 VOLUME and BASIS-vectors are now :
 -----------------------------------------------------------------------------
  energy-cutoff  :      600.00
  volume of cell :      938.47
      direct lattice vectors                 reciprocal lattice vectors
     3.672062294 -0.004553941  0.000507872     0.272282592 -0.036728690 -0.011616433
     1.746921297 12.950862187 -0.001028511     0.000096943  0.077201170 -0.008686154
     1.141027641  2.218516806 19.730562444    -0.000007004  0.000004970  0.050682639
  length of vectors
     3.672065153 13.068150843 19.887655851     0.274994087  0.077688347  0.050682639

VASP's OUTCAR for polymorph S41, relaxed in r2SCAN+D4
  FREE ENERGIE OF THE ION-ELECTRON SYSTEM (eV)
  ---------------------------------------------------
  free  energy   TOTEN  =      -728.96415313 eV
  energy  without entropy=     -728.96334609  energy(sigma->0) =     -728.96374961
  Edisp (eV):   -3.19942
  in kB      -1.48670    -1.46530    -1.37550     0.00601    -0.04854    -0.00098
  external pressure =       -1.44 kB  Pullay stress =        0.00 kB
 VOLUME and BASIS-vectors are now :
 -----------------------------------------------------------------------------
  energy-cutoff  :      600.00
  volume of cell :      949.55
      direct lattice vectors                 reciprocal lattice vectors
     3.676351729 -0.004232970  0.001443605     0.271970912 -0.036811664 -0.011467014
     1.759058921 12.998237570 -0.006444425     0.000091994  0.076916724 -0.008740445
     1.143025928  2.256217807 19.866956489    -0.000019733  0.000027625  0.050332834
  length of vectors
     3.676354449 13.116726335 20.027306039     0.274690313  0.077411797  0.050332846

VASP's OUTCAR for polymorph S41, relaxed in r2SCAN+rVV10
  FREE ENERGIE OF THE ION-ELECTRON SYSTEM (eV)
  ---------------------------------------------------
  free  energy   TOTEN  =      -715.22337899 eV
  energy  without entropy=     -715.22332663  energy(sigma->0) =     -715.22335281
  in kB      -3.48883    -0.84204    -1.25133     0.09315    -0.05617    -0.03434
  external pressure =       -1.86 kB  Pullay stress =        0.00 kB
 VOLUME and BASIS-vectors are now :
 -----------------------------------------------------------------------------
  energy-cutoff  :      600.00
  volume of cell :      927.98
      direct lattice vectors                 reciprocal lattice vectors
     3.682166274  0.002374188 -0.001775000     0.271597412 -0.037011798 -0.011854990
     1.757428442 12.897559336 -0.004120540    -0.000054296  0.077538597 -0.008922013
     1.159452171  2.249270149 19.540689813     0.000024659  0.000012989  0.051172308
  length of vectors
     3.682167467 13.016743392 19.703860127     0.274363934  0.078050236  0.051172315

VASP's OUTCAR for As2Se3, relaxed in r2SCAN+D3(BJ)
  FREE ENERGIE OF THE ION-ELECTRON SYSTEM (eV)
  ---------------------------------------------------
  free  energy   TOTEN  =      -295.56421170 eV
  energy  without entropy=     -295.56421170  energy(sigma->0) =     -295.56421170
 Edisp (eV)   -3.14401
  in kB      -0.41473    -0.39811    -0.30678     0.00000     0.00000    -0.12455
  external pressure =       -0.37 kB  Pullay stress =        0.00 kB
 VOLUME and BASIS-vectors are now :
 -----------------------------------------------------------------------------
  energy-cutoff  :      600.00
  volume of cell :      523.65
      direct lattice vectors                 reciprocal lattice vectors
     4.342650199 -0.000000000  0.000482897     0.230274375 -0.000000000 -0.002199185
     0.000000000  9.993431614 -0.000000000     0.000000000  0.100065727  0.000000000
     0.115234973 -0.000000000 12.066137023    -0.000009216  0.000000000  0.082876654
  length of vectors
     4.342650226  9.993431614 12.066687274     0.230284877  0.100065727  0.082876654

VASP's OUTCAR for As2Se3, relaxed in r2SCAN+D4
  FREE ENERGIE OF THE ION-ELECTRON SYSTEM (eV)
  ---------------------------------------------------
  free  energy   TOTEN  =      -295.07392670 eV
  energy  without entropy=     -295.07392670  energy(sigma->0) =     -295.07392670
  Edisp (eV):   -2.61441
  in kB      -0.24719    -0.23301    -0.13615     0.00000     0.00000    -0.10712
  external pressure =       -0.21 kB  Pullay stress =        0.00 kB
 VOLUME and BASIS-vectors are now :
 -----------------------------------------------------------------------------
  energy-cutoff  :      600.00
  volume of cell :      530.95
      direct lattice vectors                 reciprocal lattice vectors
     4.374800376  0.000000000 -0.000227714     0.228581746  0.000000000 -0.002161879
     0.000000000 10.060305345  0.000000000     0.000000000  0.099400561  0.000000000
     0.114096210  0.000000000 12.063722396     0.000004315  0.000000000  0.082893113
  length of vectors
     4.374800382 10.060305345 12.064261934     0.228591969  0.099400561  0.082893113

VASP's OUTCAR for As2Se3, relaxed in r2SCAN+rVV10
  FREE ENERGIE OF THE ION-ELECTRON SYSTEM (eV)
  ---------------------------------------------------
  free  energy   TOTEN  =      -287.14453912 eV
  energy  without entropy=     -287.14453912  energy(sigma->0) =     -287.14453912
  in kB      -0.30493    -0.20718    -0.18407     0.00000     0.00000    -0.10781
  external pressure =       -0.23 kB  Pullay stress =        0.00 kB
 VOLUME and BASIS-vectors are now :
 -----------------------------------------------------------------------------
  energy-cutoff  :      600.00
  volume of cell :      522.95
      direct lattice vectors                 reciprocal lattice vectors
     4.332608487  0.000000000  0.001422738     0.230808526  0.000000000 -0.002094495
    -0.000000000  9.988568447  0.000000000     0.000000000  0.100114446  0.000000000
     0.109655915  0.000000000 12.083831449    -0.000027175 -0.000000000  0.082755456
  length of vectors
     4.332608721  9.988568447 12.084328980     0.230818029  0.100114446  0.082755460

VASP's OUTCAR for Sb2Se3, relaxed in r2SCAN+D3(BJ)
  FREE ENERGIE OF THE ION-ELECTRON SYSTEM (eV)
  ---------------------------------------------------
  free  energy   TOTEN  =      -386.87874961 eV
  energy  without entropy=     -386.87874961  energy(sigma->0) =     -386.87874961
 Edisp (eV)   -3.63263
  in kB       0.02933    -1.45009     0.96690     0.00000     0.00000     0.00000
  external pressure =       -0.15 kB  Pullay stress =        0.00 kB
 VOLUME and BASIS-vectors are now :
 -----------------------------------------------------------------------------
  energy-cutoff  :      600.00
  volume of cell :      553.58
      direct lattice vectors                 reciprocal lattice vectors
     0.000000000  3.998365081  0.000000000     0.000000000  0.250102224  0.000000000
     0.000000000  0.000000000 11.537631924     0.000000000  0.000000000  0.086672898
    11.999901055  0.000000000  0.000000000     0.083334020  0.000000000  0.000000000
  length of vectors
     3.998365081 11.537631924 11.999901055     0.250102224  0.086672898  0.083334020

VASP's OUTCAR for Sb2Se3, relaxed in r2SCAN+D4
  FREE ENERGIE OF THE ION-ELECTRON SYSTEM (eV)
  ---------------------------------------------------
  free  energy   TOTEN  =      -386.19195880 eV
  energy  without entropy=     -386.19195880  energy(sigma->0) =     -386.19195880
  Edisp (eV):   -2.89860
  in kB      -0.68818    -1.31394     0.68804     0.00000    -0.00000     0.00000
  external pressure =       -0.44 kB  Pullay stress =        0.00 kB
 VOLUME and BASIS-vectors are now :
 -----------------------------------------------------------------------------
  energy-cutoff  :      600.00
  volume of cell :      561.35
      direct lattice vectors                 reciprocal lattice vectors
     0.000000000  4.001830218  0.000000000     0.000000000  0.249885664  0.000000000
     0.000000000  0.000000000 11.580515522     0.000000000  0.000000000  0.086351942
    12.112970329  0.000000000  0.000000000     0.082556134  0.000000000  0.000000000
  length of vectors
     4.001830218 11.580515522 12.112970329     0.249885664  0.086351942  0.082556134

VASP's OUTCAR for Sb2Se3, relaxed in r2SCAN+rVV10
  FREE ENERGIE OF THE ION-ELECTRON SYSTEM (eV)
  ---------------------------------------------------
  free  energy   TOTEN  =      -378.37678660 eV
  energy  without entropy=     -378.37678660  energy(sigma->0) =     -378.37678660
  in kB      -1.11618    -2.07274     0.05665     0.00000     0.00000     0.00000
  external pressure =       -1.04 kB  Pullay stress =        0.00 kB
 VOLUME and BASIS-vectors are now :
 -----------------------------------------------------------------------------
  energy-cutoff  :      600.00
  volume of cell :      558.62
      direct lattice vectors                 reciprocal lattice vectors
     0.000000000  4.005266937  0.000000000     0.000000000  0.249671249  0.000000000
     0.000000000  0.000000000 11.567647121     0.000000000  0.000000000  0.086448004
    12.057097436  0.000000000  0.000000000     0.082938701  0.000000000  0.000000000
  length of vectors
     4.005266937 11.567647121 12.057097436     0.249671249  0.086448004  0.082938701

VASP's OUTCAR for As, relaxed in r2SCAN+D3(BJ)
  FREE ENERGIE OF THE ION-ELECTRON SYSTEM (eV)
  ---------------------------------------------------
  free  energy   TOTEN  =       -29.83481399 eV
  energy  without entropy=      -29.83407326  energy(sigma->0) =      -29.83444362
 Edisp (eV)   -0.39186
  in kB       0.57013     0.57013     1.09581     0.00000     0.00000    -0.00000
  external pressure =        0.75 kB  Pullay stress =        0.00 kB
 VOLUME and BASIS-vectors are now :
 -----------------------------------------------------------------------------
  energy-cutoff  :      600.00
  volume of cell :       43.05
      direct lattice vectors                 reciprocal lattice vectors
    -3.761078362  0.000000000 -0.000000000    -0.265881193 -0.153506578  0.189701770
     1.880539181 -3.257189407 -0.000000000    -0.000000000 -0.307013156  0.094850885
     1.880539181  1.085729802  3.514288071    -0.000000000 -0.000000000  0.284552655
  length of vectors
     3.761078362  3.761078362  4.131035883     0.360893114  0.321331244  0.284552655

VASP's OUTCAR for As, relaxed in r2SCAN+D4
  FREE ENERGIE OF THE ION-ELECTRON SYSTEM (eV)
  ---------------------------------------------------
  free  energy   TOTEN  =       -29.76234148 eV
  energy  without entropy=      -29.76163971  energy(sigma->0) =      -29.76199060
  Edisp (eV):   -0.31384
  in kB      -0.62419    -0.62419     1.63879    -0.00000     0.00000     0.00000
  external pressure =        0.13 kB  Pullay stress =        0.00 kB
 VOLUME and BASIS-vectors are now :
 -----------------------------------------------------------------------------
  energy-cutoff  :      600.00
  volume of cell :       43.65
      direct lattice vectors                 reciprocal lattice vectors
    -1.881641300  3.259098334  0.000000000    -0.265725460  0.153416666  0.093655961
     1.881641300  3.259098334  0.000000000     0.265725460  0.153416666 -0.187311922
    -1.881641300 -1.086366111 -3.559125650    -0.000000000  0.000000000 -0.280967883
  length of vectors
     3.763282601  3.763282601  4.169908956     0.320808560  0.359489151  0.280967883

VASP's OUTCAR for As, relaxed in r2SCAN+rVV10
  FREE ENERGIE OF THE ION-ELECTRON SYSTEM (eV)
  ---------------------------------------------------
  free  energy   TOTEN  =       -28.61463431 eV
  energy  without entropy=      -28.61398766  energy(sigma->0) =      -28.61431098
  in kB      -0.58237    -0.58237     2.61783     0.00000    -0.00000     0.00000
  external pressure =        0.48 kB  Pullay stress =        0.00 kB
 VOLUME and BASIS-vectors are now :
 -----------------------------------------------------------------------------
  energy-cutoff  :      600.00
  volume of cell :       43.33
      direct lattice vectors                 reciprocal lattice vectors
    -3.771252455  0.000000000  0.000000000    -0.265163898 -0.153092448  0.189512511
     1.885626228 -3.266000430  0.000000000    -0.000000000 -0.306184895  0.094756256
     1.885626228  1.088666810  3.517797649     0.000000000  0.000000000  0.284268767
  length of vectors
     3.771252455  3.771252455  4.137110343     0.360089131  0.320511994  0.284268767

VASP's OUTCAR for N, relaxed in r2SCAN+D3(BJ)
  FREE ENERGIE OF THE ION-ELECTRON SYSTEM (eV)
  ---------------------------------------------------
  free  energy   TOTEN  =       -73.94625268 eV
  energy  without entropy=      -73.94625268  energy(sigma->0) =      -73.94625268
 Edisp (eV)   -0.24921
  in kB      -2.05478    -2.05478    -2.05478    -0.00000    -0.00000     0.00000
  external pressure =       -2.05 kB  Pullay stress =        0.00 kB
 VOLUME and BASIS-vectors are now :
 -----------------------------------------------------------------------------
  energy-cutoff  :      600.00
  volume of cell :      171.31
      direct lattice vectors                 reciprocal lattice vectors
     5.553798738 -0.000000000  0.000000000     0.180056939  0.000000000  0.000000000
     0.000000000  5.553798738  0.000000000     0.000000000  0.180056939 -0.000000000
     0.000000000  0.000000000  5.553798738    -0.000000000  0.000000000  0.180056939
  length of vectors
     5.553798738  5.553798738  5.553798738     0.180056939  0.180056939  0.180056939

VASP's OUTCAR for N, relaxed in r2SCAN+D4
  FREE ENERGIE OF THE ION-ELECTRON SYSTEM (eV)
  ---------------------------------------------------
  free  energy   TOTEN  =       -73.90151701 eV
  energy  without entropy=      -73.90151701  energy(sigma->0) =      -73.90151701
  Edisp (eV):   -0.19900
  in kB      -2.10483    -2.10483    -2.10483     0.00000     0.00000    -0.00000
  external pressure =       -2.10 kB  Pullay stress =        0.00 kB
 VOLUME and BASIS-vectors are now :
 -----------------------------------------------------------------------------
  energy-cutoff  :      600.00
  volume of cell :      174.94
      direct lattice vectors                 reciprocal lattice vectors
     5.592791259  0.000000000  0.000000000     0.178801595  0.000000000  0.000000000
     0.000000000  5.592791259  0.000000000     0.000000000  0.178801595  0.000000000
     0.000000000  0.000000000  5.592791259     0.000000000  0.000000000  0.178801595
  length of vectors
     5.592791259  5.592791259  5.592791259     0.178801595  0.178801595  0.178801595

VASP's OUTCAR for N, relaxed in r2SCAN+rVV10
  FREE ENERGIE OF THE ION-ELECTRON SYSTEM (eV)
  ---------------------------------------------------
  free  energy   TOTEN  =       -72.20110179 eV
  energy  without entropy=      -72.20110179  energy(sigma->0) =      -72.20110179
  in kB      -2.36541    -2.36541    -2.36541    -0.00000     0.00000     0.00000
  external pressure =       -2.37 kB  Pullay stress =        0.00 kB
 VOLUME and BASIS-vectors are now :
 -----------------------------------------------------------------------------
  energy-cutoff  :      600.00
  volume of cell :      163.93
      direct lattice vectors                 reciprocal lattice vectors
     5.472904011  0.000000000  0.000000000     0.182718352  0.000000000  0.000000000
     0.000000000  5.472904011  0.000000000     0.000000000  0.182718352  0.000000000
     0.000000000  0.000000000  5.472904011     0.000000000  0.000000000  0.182718352
  length of vectors
     5.472904011  5.472904011  5.472904011     0.182718352  0.182718352  0.182718352

VASP's OUTCAR for Ta2N3, relaxed in r2SCAN+D3(BJ)
  FREE ENERGIE OF THE ION-ELECTRON SYSTEM (eV)
  ---------------------------------------------------
  free  energy   TOTEN  =      -547.57517748 eV
  energy  without entropy=     -547.55099148  energy(sigma->0) =     -547.56308448
 Edisp (eV)   -3.82036
  in kB      -0.88144    -6.00464    -2.05499     0.00000     0.00000     0.00000
  external pressure =       -2.98 kB  Pullay stress =        0.00 kB
 VOLUME and BASIS-vectors are now :
 -----------------------------------------------------------------------------
  energy-cutoff  :      600.00
  volume of cell :      197.22
      direct lattice vectors                 reciprocal lattice vectors
     0.000000000  2.974625560  0.000000000     0.000000000  0.336176766  0.000000000
     0.000000000  0.000000000  8.118874980     0.000000000  0.000000000  0.123169774
     8.166372416  0.000000000  0.000000000     0.122453392  0.000000000  0.000000000
  length of vectors
     2.974625560  8.118874980  8.166372416     0.336176766  0.123169774  0.122453392

VASP's OUTCAR for Ta2N3, relaxed in r2SCAN+D4
  FREE ENERGIE OF THE ION-ELECTRON SYSTEM (eV)
  ---------------------------------------------------
  free  energy   TOTEN  =      -546.01256780 eV
  energy  without entropy=     -545.98809442  energy(sigma->0) =     -546.00033111
  Edisp (eV):   -2.24739
  in kB      -1.11094    -6.13736    -2.64556     0.00000     0.00000     0.00000
  external pressure =       -3.30 kB  Pullay stress =        0.00 kB
 VOLUME and BASIS-vectors are now :
 -----------------------------------------------------------------------------
  energy-cutoff  :      600.00
  volume of cell :      197.90
      direct lattice vectors                 reciprocal lattice vectors
     0.000000000  2.977107750  0.000000000     0.000000000  0.335896475  0.000000000
     0.000000000  0.000000000  8.134671108     0.000000000  0.000000000  0.122930600
     8.171847448  0.000000000  0.000000000     0.122371349  0.000000000  0.000000000
  length of vectors
     2.977107750  8.134671108  8.171847448     0.335896475  0.122930600  0.122371349

VASP's OUTCAR for Ta2N3, relaxed in r2SCAN+rVV10
  FREE ENERGIE OF THE ION-ELECTRON SYSTEM (eV)
  ---------------------------------------------------
  free  energy   TOTEN  =      -539.97557047 eV
  energy  without entropy=     -539.95110089  energy(sigma->0) =     -539.96333568
  in kB      -2.26551    -6.55733    -2.51639     0.00000     0.00000     0.00000
  external pressure =       -3.78 kB  Pullay stress =        0.00 kB
 VOLUME and BASIS-vectors are now :
 -----------------------------------------------------------------------------
  energy-cutoff  :      600.00
  volume of cell :      197.99
      direct lattice vectors                 reciprocal lattice vectors
     0.000000000  2.978335588  0.000000000     0.000000000  0.335758000  0.000000000
     0.000000000  0.000000000  8.128984320     0.000000000  0.000000000  0.123016598
     8.177596591  0.000000000  0.000000000     0.122285318  0.000000000  0.000000000
  length of vectors
     2.978335588  8.128984320  8.177596591     0.335758000  0.123016598  0.122285318

VASP's OUTCAR for N2 gas, relaxed in r2SCAN+D3(BJ)
  FREE ENERGIE OF THE ION-ELECTRON SYSTEM (eV)
  ---------------------------------------------------
  free  energy   TOTEN  =       -18.40192709 eV
  energy  without entropy=      -18.40192709  energy(sigma->0) =      -18.40192709
 Edisp (eV)   -0.00288
  in kB      -0.05950    -0.05936    -0.06456    -0.00127    -0.00200    -0.00215
  external pressure =       -0.06 kB  Pullay stress =        0.00 kB
 VOLUME and BASIS-vectors are now :
 -----------------------------------------------------------------------------
  energy-cutoff  :      600.00
  volume of cell :     1698.20
      direct lattice vectors                 reciprocal lattice vectors
    11.613060000 -0.000000000 -0.000000000     0.086109949 -0.000000000 -0.000000000
     0.000000000 11.961520000  0.000000000     0.000000000  0.083601415 -0.000000000
     0.000000000  0.000000000 12.225180000     0.000000000 -0.000000000  0.081798387
  length of vectors
    11.613060000 11.961520000 12.225180000     0.086109949  0.083601415  0.081798387

VASP's OUTCAR for N2 gas, relaxed in r2SCAN+D4
  FREE ENERGIE OF THE ION-ELECTRON SYSTEM (eV)
  ---------------------------------------------------
  free  energy   TOTEN  =       -18.40133878 eV
  energy  without entropy=      -18.40133878  energy(sigma->0) =      -18.40133878
  Edisp (eV):   -0.00229
  in kB      -0.05949    -0.05935    -0.06455    -0.00126    -0.00199    -0.00214
  external pressure =       -0.06 kB  Pullay stress =        0.00 kB
 VOLUME and BASIS-vectors are now :
 -----------------------------------------------------------------------------
  energy-cutoff  :      600.00
  volume of cell :     1698.20
      direct lattice vectors                 reciprocal lattice vectors
    11.613060000 -0.000000000 -0.000000000     0.086109949 -0.000000000 -0.000000000
     0.000000000 11.961520000  0.000000000     0.000000000  0.083601415 -0.000000000
     0.000000000  0.000000000 12.225180000     0.000000000 -0.000000000  0.081798387
  length of vectors
    11.613060000 11.961520000 12.225180000     0.086109949  0.083601415  0.081798387

VASP's OUTCAR for N2 gas, relaxed in r2SCAN+rVV10
  FREE ENERGIE OF THE ION-ELECTRON SYSTEM (eV)
  ---------------------------------------------------
  free  energy   TOTEN  =       -17.95789464 eV
  energy  without entropy=      -17.95789464  energy(sigma->0) =      -17.95789464
  in kB      -0.06270    -0.06341    -0.06802    -0.00662    -0.00754    -0.00724
  external pressure =       -0.06 kB  Pullay stress =        0.00 kB
 VOLUME and BASIS-vectors are now :
 -----------------------------------------------------------------------------
  energy-cutoff  :      600.00
  volume of cell :     1698.20
      direct lattice vectors                 reciprocal lattice vectors
    11.613060000 -0.000000000 -0.000000000     0.086109949 -0.000000000 -0.000000000
     0.000000000 11.961520000  0.000000000     0.000000000  0.083601415 -0.000000000
     0.000000000  0.000000000 12.225180000     0.000000000 -0.000000000  0.081798387
  length of vectors
    11.613060000 11.961520000 12.225180000     0.086109949  0.083601415  0.081798387

VASP's OUTCAR for TaSe2, relaxed in r2SCAN+D3(BJ)
  FREE ENERGIE OF THE ION-ELECTRON SYSTEM (eV)
  ---------------------------------------------------
  free  energy   TOTEN  =      -166.26338726 eV
  energy  without entropy=     -166.24846771  energy(sigma->0) =     -166.25592748
 Edisp (eV)   -1.24524
  in kB      -1.68125    -1.68125    -0.76070    -0.00000     0.00000     0.00000
  external pressure =       -1.37 kB  Pullay stress =        0.00 kB
 VOLUME and BASIS-vectors are now :
 -----------------------------------------------------------------------------
  energy-cutoff  :      600.00
  volume of cell :      132.85
      direct lattice vectors                 reciprocal lattice vectors
     3.453362254 -0.000000000  0.000000000     0.289572865  0.167184971 -0.000000000
    -1.726681127  2.990699440  0.000000000     0.000000000  0.334369943 -0.000000000
     0.000000000  0.000000000 12.863096674    -0.000000000 -0.000000000  0.077741778
  length of vectors
     3.453362254  3.453362254 12.863096674     0.334369943  0.334369943  0.077741778

VASP's OUTCAR for TaSe2, relaxed in r2SCAN+D4
  FREE ENERGIE OF THE ION-ELECTRON SYSTEM (eV)
  ---------------------------------------------------
  free  energy   TOTEN  =      -165.77844854 eV
  energy  without entropy=     -165.76313033  energy(sigma->0) =     -165.77078944
  Edisp (eV):   -0.73995
  in kB      -1.53914    -1.53914     0.30439    -0.00000     0.00000     0.00000
  external pressure =       -0.92 kB  Pullay stress =        0.00 kB
 VOLUME and BASIS-vectors are now :
 -----------------------------------------------------------------------------
  energy-cutoff  :      600.00
  volume of cell :      135.73
      direct lattice vectors                 reciprocal lattice vectors
     3.462344781 -0.000000000  0.000000000     0.288821612  0.166751235 -0.000000000
    -1.731172391  2.998478537  0.000000000     0.000000000  0.333502471 -0.000000000
     0.000000000  0.000000000 13.074190554    -0.000000000 -0.000000000  0.076486571
  length of vectors
     3.462344781  3.462344781 13.074190554     0.333502471  0.333502471  0.076486571

VASP's OUTCAR for TaSe2, relaxed in r2SCAN+rVV10
  FREE ENERGIE OF THE ION-ELECTRON SYSTEM (eV)
  ---------------------------------------------------
  free  energy   TOTEN  =      -163.69248387 eV
  energy  without entropy=     -163.67750186  energy(sigma->0) =     -163.68499287
  in kB      -1.43628    -1.43628    -0.82527     0.00000     0.00000     0.00000
  external pressure =       -1.23 kB  Pullay stress =        0.00 kB
 VOLUME and BASIS-vectors are now :
 -----------------------------------------------------------------------------
  energy-cutoff  :      600.00
  volume of cell :      134.14
      direct lattice vectors                 reciprocal lattice vectors
     3.458826353  0.000000000  0.000000000     0.289115410  0.166920860 -0.000000000
    -1.729413176  2.995431489  0.000000000     0.000000000  0.333841720  0.000000000
     0.000000000  0.000000000 12.946865584     0.000000000 -0.000000000  0.077238772
  length of vectors
     3.458826353  3.458826353 12.946865584     0.333841720  0.333841720  0.077238772

VASP's OUTCAR for Ta5N6, relaxed in r2SCAN+D3(BJ)
  FREE ENERGIE OF THE ION-ELECTRON SYSTEM (eV)
  ---------------------------------------------------
  free  energy   TOTEN  =      -654.34367566 eV
  energy  without entropy=     -654.30804099  energy(sigma->0) =     -654.32585832
 Edisp (eV)   -4.31727
  in kB      -2.56791    -2.56791    -3.13647    -0.00000    -0.00000    -0.00000
  external pressure =       -2.76 kB  Pullay stress =        0.00 kB
 VOLUME and BASIS-vectors are now :
 -----------------------------------------------------------------------------
  energy-cutoff  :      600.00
  volume of cell :      240.37
      direct lattice vectors                 reciprocal lattice vectors
     5.169140067  0.000000000  0.000000000     0.193455775  0.111691744  0.000000000
    -2.584570033  4.476606614  0.000000000    -0.000000000  0.223383488  0.000000000
     0.000000000  0.000000000 10.387647689     0.000000000  0.000000000  0.096268186
  length of vectors
     5.169140067  5.169140067 10.387647689     0.223383488  0.223383488  0.096268186

VASP's OUTCAR for Ta5N6, relaxed in r2SCAN+D4
  FREE ENERGIE OF THE ION-ELECTRON SYSTEM (eV)
  ---------------------------------------------------
  free  energy   TOTEN  =      -652.40486693 eV
  energy  without entropy=     -652.36894193  energy(sigma->0) =     -652.38690443
  Edisp (eV):   -2.36463
  in kB      -2.39288    -2.39288    -3.47130     0.00000     0.00000     0.00000
  external pressure =       -2.75 kB  Pullay stress =        0.00 kB
 VOLUME and BASIS-vectors are now :
 -----------------------------------------------------------------------------
  energy-cutoff  :      600.00
  volume of cell :      241.32
      direct lattice vectors                 reciprocal lattice vectors
     5.175733317  0.000000000  0.000000000     0.193209336  0.111549462 -0.000000000
    -2.587866658  4.482316536  0.000000000    -0.000000000  0.223098925  0.000000000
     0.000000000  0.000000000 10.402135777     0.000000000 -0.000000000  0.096134104
  length of vectors
     5.175733317  5.175733317 10.402135777     0.223098925  0.223098925  0.096134104

VASP's OUTCAR for Ta5N6, relaxed in r2SCAN+rVV10
  FREE ENERGIE OF THE ION-ELECTRON SYSTEM (eV)
  ---------------------------------------------------
  free  energy   TOTEN  =      -645.33619135 eV
  energy  without entropy=     -645.30015872  energy(sigma->0) =     -645.31817503
  in kB      -0.91805    -0.91805    -4.71669    -0.00000     0.00000     0.00000
  external pressure =       -2.18 kB  Pullay stress =        0.00 kB
 VOLUME and BASIS-vectors are now :
 -----------------------------------------------------------------------------
  energy-cutoff  :      600.00
  volume of cell :      241.18
      direct lattice vectors                 reciprocal lattice vectors
     5.173425949 -0.000000000  0.000000000     0.193295509  0.111599214 -0.000000000
    -2.586712975  4.480318297  0.000000000     0.000000000  0.223198428 -0.000000000
     0.000000000  0.000000000 10.405457387    -0.000000000 -0.000000000  0.096103416
  length of vectors
     5.173425949  5.173425949 10.405457387     0.223198428  0.223198428  0.096103416

VASP's OUTCAR for SbAs, relaxed in r2SCAN+D3(BJ)
  FREE ENERGIE OF THE ION-ELECTRON SYSTEM (eV)
  ---------------------------------------------------
  free  energy   TOTEN  =       -40.88698984 eV
  energy  without entropy=      -40.88607029  energy(sigma->0) =      -40.88653006
 Edisp (eV)   -0.41836
  in kB      -1.66820    -1.66820     1.12230    -0.00000     0.00000     0.00000
  external pressure =       -0.74 kB  Pullay stress =        0.00 kB
 VOLUME and BASIS-vectors are now :
 -----------------------------------------------------------------------------
  energy-cutoff  :      600.00
  volume of cell :       51.37
      direct lattice vectors                 reciprocal lattice vectors
    -2.028352249  3.513209150 -0.000000000    -0.246505507  0.142320021  0.092483484
     2.028352249  3.513209150 -0.000000000     0.246505507  0.142320021 -0.184966967
    -2.028352249 -1.171069717 -3.604247160    -0.000000000 -0.000000000 -0.277450451
  length of vectors
     4.056704497  4.056704497  4.298396761     0.299287735  0.339459471  0.277450451

VASP's OUTCAR for SbAs, relaxed in r2SCAN+D4
  FREE ENERGIE OF THE ION-ELECTRON SYSTEM (eV)
  ---------------------------------------------------
  free  energy   TOTEN  =       -40.79842282 eV
  energy  without entropy=      -40.79747688  energy(sigma->0) =      -40.79794985
  Edisp (eV):   -0.32651
  in kB      -1.50908    -1.50908     1.24844    -0.00000     0.00000    -0.00000
  external pressure =       -0.59 kB  Pullay stress =        0.00 kB
 VOLUME and BASIS-vectors are now :
 -----------------------------------------------------------------------------
  energy-cutoff  :      600.00
  volume of cell :       51.82
      direct lattice vectors                 reciprocal lattice vectors
    -2.030461579  3.516862618 -0.000000000    -0.246249427  0.142172173  0.091868817
     2.030461579  3.516862618 -0.000000000     0.246249427  0.142172173 -0.183737634
    -2.030461579 -1.172287539 -3.628362095    -0.000000000 -0.000000000 -0.275606451
  length of vectors
     4.060923159  4.060923159  4.319958772     0.298816978  0.338542797  0.275606451

VASP's OUTCAR for SbAs, relaxed in r2SCAN+rVV10
  FREE ENERGIE OF THE ION-ELECTRON SYSTEM (eV)
  ---------------------------------------------------
  free  energy   TOTEN  =       -39.65916703 eV
  energy  without entropy=      -39.65821260  energy(sigma->0) =      -39.65868981
  in kB      -1.13471    -1.13471    -1.02227     0.00000    -0.00000    -0.00000
  external pressure =       -1.10 kB  Pullay stress =        0.00 kB
 VOLUME and BASIS-vectors are now :
 -----------------------------------------------------------------------------
  energy-cutoff  :      600.00
  volume of cell :       51.78
      direct lattice vectors                 reciprocal lattice vectors
    -2.029015216  3.514357443 -0.000000000    -0.246424963  0.142273519  0.091806147
     2.029015216  3.514357443 -0.000000000     0.246424963  0.142273519 -0.183612293
    -2.029015216 -1.171452481 -3.630838957     0.000000000 -0.000000000 -0.275418440
  length of vectors
     4.058030431  4.058030431  4.321133554     0.298990611  0.338645081  0.275418440
